# More states and competing phases in DFT: Cs6KTlZn6Au4Cl24

DFT here is VASP in r²SCAN+rVV10.

CsAuCl3, as DFT relaxed it:
I4/mmm; a 7.339, b 7.339, c 10.801, α 90.0, β 90.0, γ 90.0
Cs 4d 0.500 0.000 0.750
Au 2b 0.500 0.500 0.000
Au 2a 0.000 0.000 0.000
Cl 4e 0.500 0.500 0.786
Cl 8h 0.226 0.774 0.000
Cs has 12 Cl at 3.69–3.75 Å; Au has 2 or 4 Cl at 2.31–2.34 Å.

The relaxation of CsAuCl3 on the coarser k-mesh, printed by the script:
step   energy/eV  volume/Å³  force/(eV/Å)  pressure/GPa  cycles
   1  -198.83579    301.962        0.1502        -0.856       9
   2  -198.85351    295.963        0.1514        -0.517      11
   3   -198.8628    290.888        0.0033         0.088      10

VASP's OSZICAR for CsAuCl3, on the final 4×4×4 k-mesh:
       N       E                     dE             d eps       ncg     rms          rms(c)
DAV:   1    -0.198891231880E+03   -0.19889E+03   -0.28377E+00  2448   0.102E+01    0.529E+00
DAV:   2    -0.198861347774E+03    0.29884E-01   -0.16451E-01  2904   0.683E+00    0.437E+00
DAV:   3    -0.198867991094E+03   -0.66433E-02   -0.96137E-02  3152   0.283E+00    0.168E+00
DAV:   4    -0.198865418247E+03    0.25728E-02   -0.28874E-02  2944   0.300E+00    0.314E-01
DAV:   5    -0.198865218153E+03    0.20009E-03   -0.48626E-03  2752   0.834E-01    0.132E-01
DAV:   6    -0.198865155156E+03    0.62996E-04   -0.10890E-03  3200   0.502E-01    0.514E-02
DAV:   7    -0.198865170668E+03   -0.15512E-04   -0.15902E-04  2688   0.858E-02    0.272E-02
DAV:   8    -0.198865170597E+03    0.70706E-07   -0.28769E-06  1456   0.405E-02
   1 F= -.19886517E+03 E0= -.19886517E+03  d E =-.530214E-17

Cs3Au3Cl8, as DFT relaxed it:
C2/c; a 12.350, b 7.564, c 18.010, α 90.0, β 97.1, γ 90.0
Cs 4e 0.500 0.513 0.250
Cs 8f 0.681 0.006 0.078
Au 4a 0.000 0.000 0.500
Au 8f 0.630 0.013 0.316
Cl 8f 0.711 0.780 0.748
Cl 8f 0.565 0.195 0.892
Cl 8f 0.436 0.281 0.075
Cl 8f 0.834 0.004 0.423
Cs has 10 or 11 Cl at 3.39–3.94 Å; Au has 2 or 4 Cl at 2.29–2.34 Å.

The relaxation of Cs3Au3Cl8 on the coarser k-mesh, printed by the script:
step   energy/eV  volume/Å³  force/(eV/Å)  pressure/GPa  cycles
   1  -582.64711    885.009        0.1184        -0.846       9
   2  -582.71828    867.424        0.1154         -0.57      13
   3  -582.79293    839.557         0.033         0.006      12
   4  -582.79488    834.797        0.0181         0.081      11

VASP's OSZICAR for Cs3Au3Cl8, on the final 4×4×2 k-mesh:
       N       E                     dE             d eps       ncg     rms          rms(c)
DAV:   1    -0.582838552449E+03   -0.58284E+03   -0.76452E+00  7112   0.112E+01    0.914E+00
DAV:   2    -0.582773580068E+03    0.64972E-01   -0.44767E-01  8296   0.777E+00    0.703E+00
DAV:   3    -0.582787633954E+03   -0.14054E-01   -0.27678E-01  9224   0.321E+00    0.219E+00
DAV:   4    -0.582778606492E+03    0.90275E-02   -0.61615E-02  8696   0.264E+00    0.785E-01
DAV:   5    -0.582779338098E+03   -0.73161E-03   -0.12335E-02  8552   0.672E-01    0.275E-01
DAV:   6    -0.582779451776E+03   -0.11368E-03   -0.13415E-03  8848   0.237E-01    0.243E-01
DAV:   7    -0.582779483462E+03   -0.31686E-04   -0.26634E-04  7856   0.190E-01    0.639E-02
DAV:   8    -0.582779460117E+03    0.23345E-04   -0.51853E-05  5984   0.971E-02    0.343E-02
DAV:   9    -0.582779459672E+03    0.44548E-06   -0.10643E-05  4112   0.230E-02
   1 F= -.58277946E+03 E0= -.58277946E+03  d E =-.331193E-22

TlAuCl4, as DFT relaxed it:
C2/c; a 11.977, b 5.680, c 9.687, α 90.0, β 100.6, γ 90.0
Tl 4e 0.000 0.767 0.750
Au 4c 0.750 0.750 0.000
Cl 8f 0.769 0.057 0.850
Cl 8f 0.557 0.243 0.428
Tl has 10 Cl at 3.28–3.51 Å; Au has 4 Cl at 2.29–2.31 Å.

The relaxation of TlAuCl4 on the coarser k-mesh, printed by the script:
step   energy/eV  volume/Å³  force/(eV/Å)  pressure/GPa  cycles
   1   -259.3084    340.083        0.0738        -0.797       8
   2  -259.33378    333.326         0.076        -0.494      12
   3  -259.34839    323.891        0.0112         0.097      14

VASP's OSZICAR for TlAuCl4, on the final 5×4×3 k-mesh:
       N       E                     dE             d eps       ncg     rms          rms(c)
DAV:   1    -0.259346069155E+03   -0.25935E+03   -0.29321E+00  7108   0.146E+01    0.658E+00
DAV:   2    -0.259346134082E+03   -0.64927E-04   -0.14857E-01  8412   0.382E+00    0.416E+00
DAV:   3    -0.259349906259E+03   -0.37722E-02   -0.34656E-02  8372   0.181E+00    0.228E-01
DAV:   4    -0.259348824692E+03    0.10816E-02   -0.52608E-03  8876   0.110E+00    0.196E-01
DAV:   5    -0.259348895456E+03   -0.70764E-04   -0.12394E-03  7972   0.201E-01    0.733E-02
DAV:   6    -0.259348910507E+03   -0.15051E-04   -0.17674E-04  8372   0.242E-01    0.507E-02
DAV:   7    -0.259348909100E+03    0.14073E-05   -0.36577E-05  5996   0.594E-02    0.191E-02
DAV:   8    -0.259348908244E+03    0.85581E-06   -0.55883E-06  3548   0.486E-02
   1 F= -.25934891E+03 E0= -.25934891E+03  d E =-.208091E-20

AuCl, as DFT relaxed it:
I41/amd (origin choice 1); a 6.728, b 6.728, c 8.603, α 90.0, β 90.0, γ 90.0
Au 8c 0.250 0.500 0.375
Cl 8e 0.000 0.000 0.691
Au has 2 Cl at 2.31 Å.

The relaxation of AuCl on the coarser k-mesh, printed by the script:
step   energy/eV  volume/Å³  force/(eV/Å)  pressure/GPa  cycles
   1  -223.06669    207.468        0.0081        -1.062       9
   2  -223.09241    203.345        0.0059        -0.712      13
   3  -223.11717     194.03        0.0166         0.077      11
   4  -223.11736    194.713         0.004         0.056      12

VASP's OSZICAR for AuCl, on the final 5×5×5 k-mesh:
       N       E                     dE             d eps       ncg     rms          rms(c)
DAV:   1    -0.223147315361E+03   -0.22315E+03   -0.23739E+00  3608   0.136E+01    0.708E+00
DAV:   2    -0.223122005076E+03    0.25310E-01   -0.15082E-01  4432   0.593E+00    0.520E+00
DAV:   3    -0.223126743996E+03   -0.47389E-02   -0.70839E-02  4264   0.259E+00    0.400E-01
DAV:   4    -0.223122301586E+03    0.44424E-02   -0.21450E-02  4216   0.241E+00    0.156E-01
DAV:   5    -0.223122509131E+03   -0.20755E-03   -0.27583E-03  3936   0.464E-01    0.854E-02
DAV:   6    -0.223122518182E+03   -0.90503E-05   -0.20577E-04  4568   0.178E-01    0.457E-02
DAV:   7    -0.223122526939E+03   -0.87577E-05   -0.21477E-05  3240   0.475E-02    0.163E-02
DAV:   8    -0.223122529332E+03   -0.23923E-05   -0.90109E-07  1872   0.174E-02
   1 F= -.22312253E+03 E0= -.22312253E+03  d E =-.192273E-87

K3Zn2Cl7, as DFT relaxed it:
P-1; a 6.918, b 10.588, c 10.730, α 118.5, β 107.8, γ 91.0
K 2i 0.618 0.091 0.217
K 2i 0.083 0.799 0.210
K 2i 0.867 0.594 0.712
Zn 2i 0.491 0.666 0.990
Zn 2i 0.355 0.273 0.573
Cl 2i 0.334 0.171 0.714
Cl 2i 0.303 0.507 0.668
Cl 2i 0.720 0.807 0.963
Cl 2i 0.728 0.495 0.985
Cl 2i 0.248 0.816 0.985
Cl 2i 0.673 0.271 0.551
Cl 2i 0.118 0.136 0.337
K has 6 or 7 Cl at 3.03–3.46 Å; Zn has 4 or 5 Cl at 2.26–2.62 Å.

The relaxation of K3Zn2Cl7 on the coarser k-mesh, printed by the script:
step   energy/eV  volume/Å³  force/(eV/Å)  pressure/GPa  cycles
   1  -207.94989    677.526        0.0957         -0.65      11
   2  -208.00257    664.061        0.1017        -0.354      15
   3  -208.04223     641.26        0.0486         0.186      14
   4  -208.04774    645.363        0.0242         0.075      14

VASP's OSZICAR for K3Zn2Cl7, on the final 4×3×3 k-mesh:
       N       E                     dE             d eps       ncg     rms          rms(c)
DAV:   1    -0.208144379772E+03   -0.20814E+03   -0.56926E+00  7904   0.330E+01    0.335E+00
DAV:   2    -0.208061448343E+03    0.82931E-01   -0.11826E+00  8184   0.209E+01    0.218E+00
DAV:   3    -0.208064485158E+03   -0.30368E-02   -0.84906E-02  8240   0.294E+00    0.120E+00
DAV:   4    -0.208063740620E+03    0.74454E-03   -0.28887E-02  8816   0.234E+00    0.303E-01
DAV:   5    -0.208064009144E+03   -0.26852E-03   -0.10070E-02  8400   0.997E-01    0.200E-01
DAV:   6    -0.208063790911E+03    0.21823E-03   -0.10417E-03  8576   0.296E-01    0.118E-01
DAV:   7    -0.208063679172E+03    0.11174E-03   -0.40451E-04  8208   0.111E-01    0.290E-02
DAV:   8    -0.208063656593E+03    0.22579E-04   -0.40031E-05  6208   0.118E-01    0.173E-02
DAV:   9    -0.208063646107E+03    0.10486E-04   -0.36598E-05  5800   0.811E-02    0.664E-03
DAV:  10    -0.208063643983E+03    0.21238E-05   -0.62132E-05  6688   0.381E-02
   1 F= -.20806364E+03 E0= -.20806364E+03  d E =-.472322E-22

KZn2Cl5, as DFT relaxed it:
P21/m; a 6.202, b 10.348, c 7.248, α 90.0, β 94.0, γ 90.0
K 2e 0.999 0.750 0.396
Zn 4f 0.528 0.567 0.804
Cl 2e 0.679 0.250 0.240
Cl 4f 0.289 0.083 0.900
Cl 4f 0.767 0.526 0.605
K has 7 Cl at 3.17–3.20 Å; Zn has 4 Cl at 2.19–2.36 Å.

The relaxation of KZn2Cl5 on the coarser k-mesh, printed by the script:
step   energy/eV  volume/Å³  force/(eV/Å)  pressure/GPa  cycles
   1  -133.34301    499.994        0.0569        -0.358       9
   2  -133.37374    490.055        0.0634        -0.149      15
   3  -133.40911    478.304        0.0403         0.004      15
   4  -133.42583    469.889        0.0721         0.043      14
   5  -133.43322    464.637        0.0234         0.046      13
   6  -133.43326    462.474         0.027         0.068      15
   7  -133.43395    463.213        0.0108         0.075      13
   8  -133.43164    464.761        0.0366         0.117      15
   9    -133.434    464.031        0.0058         0.085      12

VASP's OSZICAR for KZn2Cl5, on the final 4×3×3 k-mesh:
       N       E                     dE             d eps       ncg     rms          rms(c)
DAV:   1    -0.133468304774E+03   -0.13347E+03   -0.39056E+00  3896   0.180E+01    0.295E+00
DAV:   2    -0.133429916588E+03    0.38388E-01   -0.59516E-01  4208   0.207E+01    0.195E+00
DAV:   3    -0.133434030684E+03   -0.41141E-02   -0.59990E-02  4296   0.329E+00    0.928E-01
DAV:   4    -0.133434629544E+03   -0.59886E-03   -0.10021E-02  4608   0.700E-01    0.200E-01
DAV:   5    -0.133434636274E+03   -0.67304E-05   -0.27089E-03  4224   0.586E-01    0.112E-01
DAV:   6    -0.133434583262E+03    0.53012E-04   -0.43857E-04  4560   0.417E-01    0.417E-02
DAV:   7    -0.133434568408E+03    0.14854E-04   -0.12186E-04  4032   0.267E-01    0.179E-02
DAV:   8    -0.133434571093E+03   -0.26848E-05   -0.14826E-05  2824   0.102E-01
   1 F= -.13343457E+03 E0= -.13343457E+03  d E =-.368577E-31

TlZnCl3, as DFT relaxed it:
P1; a 5.917, b 6.333, c 7.167, α 90.1, β 99.6, γ 92.6
Tl 0.613 0.321 0.017
Tl 0.738 0.830 0.605
Zn 0.234 0.775 0.151
Zn 0.289 0.278 0.460
Cl 0.612 0.810 0.147
Cl 0.119 0.117 0.178
Cl 0.172 0.621 0.433
Cl 0.672 0.318 0.471
Cl 0.222 0.087 0.704
Cl 0.060 0.579 0.910
Tl has 8 Cl at 3.13–3.70 Å; Zn has 4 Cl at 2.21–2.32 Å.

The relaxation of TlZnCl3 on the coarser k-mesh, printed by the script:
step   energy/eV  volume/Å³  force/(eV/Å)  pressure/GPa  cycles
   1  -169.84338    310.772        0.0459        -0.648       9
   2   -169.8695    304.584        0.0435        -0.368      13
   3  -169.90262     299.03        0.0302        -0.229      11
   4  -169.92615    293.392        0.0686        -0.161      12
   5  -169.94025    286.907        0.1052        -0.035      13
   6  -169.95137    281.138        0.0819         0.184      12
   7  -169.96346    276.426        0.0877         0.311      12
   8  -169.97623    271.898        0.1531         0.436      12
   9  -169.98779    267.481        0.2213         0.539      12
  10  -170.00344    264.391        0.2791         0.527      12
  11   -170.0224    264.649        0.1953         0.197      13
  12  -170.02983    265.898        0.3426         0.137      13
  13  -170.03876    265.699        0.1857         0.028      13
  14  -170.03993     265.55        0.1333        -0.135      13
  15  -170.04657    264.797        0.0386         0.078      13
  16  -170.04703    264.862        0.0376         0.083      12
  17  -170.04745    264.477        0.0203         0.076      11

VASP's OSZICAR for TlZnCl3, on the final 4×4×4 k-mesh:
       N       E                     dE             d eps       ncg     rms          rms(c)
DAV:   1    -0.170104212417E+03   -0.17010E+03   -0.27502E+00  7336   0.309E+01    0.225E+00
DAV:   2    -0.170053839606E+03    0.50373E-01   -0.56702E-01  7472   0.235E+01    0.130E+00
DAV:   3    -0.170057382386E+03   -0.35428E-02   -0.43197E-02  7400   0.284E+00    0.697E-01
DAV:   4    -0.170057756163E+03   -0.37378E-03   -0.52900E-03  7856   0.114E+00    0.120E-01
DAV:   5    -0.170057762721E+03   -0.65579E-05   -0.15426E-03  7376   0.740E-01    0.434E-02
DAV:   6    -0.170057748180E+03    0.14541E-04   -0.14935E-04  7080   0.326E-01    0.203E-02
DAV:   7    -0.170057746368E+03    0.18117E-05   -0.53902E-05  6544   0.754E-02    0.787E-03
DAV:   8    -0.170057748119E+03   -0.17512E-05   -0.52247E-06  3632   0.544E-02
   1 F= -.17005775E+03 E0= -.17005775E+03  d E =-.346000E-15

Tl2ZnCl4, as DFT relaxed it:
P21; a 6.577, b 6.907, c 9.129, α 90.0, β 110.5, γ 90.0
Tl 2a 0.687 0.014 0.411
Tl 2a 0.812 0.013 0.972
Zn 2a 0.195 0.017 0.777
Cl 2a 0.968 0.273 0.708
Cl 2a 0.972 0.758 0.710
Cl 2a 0.569 0.517 0.350
Cl 2a 0.636 0.521 0.958
Tl has 8 or 9 Cl at 3.12–3.69 Å; Zn has 4 Cl at 2.24–2.28 Å.

The relaxation of Tl2ZnCl4 on the coarser k-mesh, printed by the script:
step   energy/eV  volume/Å³  force/(eV/Å)  pressure/GPa  cycles
   1  -291.73109    417.928        0.0366        -0.721      10
   2  -291.76763    409.622        0.0398        -0.475      14
   3  -291.81778    399.608        0.0395        -0.175      13
   4  -291.84883    393.751        0.0356        -0.001      13
   5  -291.86778    389.099        0.0361         0.105      13
   6  -291.87222    387.205         0.023         0.164      11
   7  -291.87254    388.556        0.0081         0.036      12

VASP's OSZICAR for Tl2ZnCl4, on the final 4×4×3 k-mesh:
       N       E                     dE             d eps       ncg     rms          rms(c)
DAV:   1    -0.291903110800E+03   -0.29190E+03   -0.33188E+00  5520   0.193E+01    0.246E+00
DAV:   2    -0.291866719437E+03    0.36391E-01   -0.39054E-01  5760   0.143E+01    0.153E+00
DAV:   3    -0.291869437514E+03   -0.27181E-02   -0.47916E-02  6168   0.354E+00    0.636E-01
DAV:   4    -0.291870348724E+03   -0.91121E-03   -0.86155E-03  6568   0.660E-01    0.120E-01
DAV:   5    -0.291870308927E+03    0.39796E-04   -0.11496E-03  5960   0.437E-01    0.524E-02
DAV:   6    -0.291870309602E+03   -0.67482E-06   -0.20551E-04  6568   0.227E-01    0.222E-02
DAV:   7    -0.291870305364E+03    0.42387E-05   -0.25187E-05  3448   0.937E-02    0.718E-03
DAV:   8    -0.291870306376E+03   -0.10124E-05   -0.44757E-06  2688   0.369E-02
   1 F= -.29187031E+03 E0= -.29187031E+03  d E =-.959353E-36

CsK2ZnCl5, as DFT relaxed it:
I4/mcm; a 8.537, b 8.537, c 13.978, α 90.0, β 90.0, γ 90.0
Cs 4a 0.000 0.000 0.250
K 8h 0.663 0.837 0.500
Zn 4b 0.000 0.500 0.250
Cl 16l 0.856 0.356 0.147
Cl 4c 0.000 0.000 0.500
Cs has 10 Cl at 3.49–3.58 Å; K has 8 Cl at 3.11–3.33 Å; Zn has 4 Cl at 2.26 Å.

The relaxation of CsK2ZnCl5 on the coarser k-mesh, printed by the script:
step   energy/eV  volume/Å³  force/(eV/Å)  pressure/GPa  cycles
   1  -196.58677    529.664        0.0191        -0.543       8
   2   -196.6191     519.14        0.0187        -0.201      11
   3  -196.63061    509.305        0.0059         0.083      12

VASP's OSZICAR for CsK2ZnCl5, on the final 3×3×4 k-mesh:
       N       E                     dE             d eps       ncg     rms          rms(c)
DAV:   1    -0.196760089249E+03   -0.19676E+03   -0.51972E+00  4400   0.365E+01    0.339E+00
DAV:   2    -0.196630697723E+03    0.12939E+00   -0.10907E+00  4272   0.298E+01    0.216E+00
DAV:   3    -0.196632353553E+03   -0.16558E-02   -0.17765E-01  4616   0.194E+00    0.137E+00
DAV:   4    -0.196631459477E+03    0.89408E-03   -0.32283E-02  4704   0.321E+00    0.525E-01
DAV:   5    -0.196630689504E+03    0.76997E-03   -0.11426E-02  4448   0.250E+00    0.132E-01
DAV:   6    -0.196630617383E+03    0.72121E-04   -0.15015E-03  4704   0.704E-01    0.728E-02
DAV:   7    -0.196630612796E+03    0.45870E-05   -0.43708E-04  4616   0.942E-02    0.287E-02
DAV:   8    -0.196630611107E+03    0.16891E-05   -0.32973E-05  3424   0.547E-02
   1 F= -.19663061E+03 E0= -.19663061E+03  d E =-.348962E-23

Cs3ZnCl5, as DFT relaxed it:
I4/mcm; a 9.093, b 9.093, c 14.393, α 90.0, β 90.0, γ 90.0
Cs 8h 0.339 0.161 0.500
Cs 4a 0.000 0.000 0.250
Zn 4b 0.500 0.000 0.250
Cl 16l 0.358 0.858 0.342
Cl 4c 0.500 0.500 0.500
Cs has 8 or 10 Cl at 3.40–3.74 Å; Zn has 4 Cl at 2.26 Å.

The relaxation of Cs3ZnCl5 on the coarser k-mesh, printed by the script:
step   energy/eV  volume/Å³  force/(eV/Å)  pressure/GPa  cycles
   1   -269.5631     619.46        0.0146        -0.546       9
   2  -269.59664    607.149        0.0135        -0.258      11
   3  -269.60736    595.065        0.0031         0.057      11

VASP's OSZICAR for Cs3ZnCl5, on the final 3×3×3 k-mesh:
       N       E                     dE             d eps       ncg     rms          rms(c)
DAV:   1    -0.269665393022E+03   -0.26967E+03   -0.42798E+00  1824   0.218E+01    0.401E+00
DAV:   2    -0.269607926804E+03    0.57466E-01   -0.64711E-01  1864   0.217E+01    0.307E+00
DAV:   3    -0.269609175776E+03   -0.12490E-02   -0.48094E-02  2016   0.172E+00    0.201E+00
DAV:   4    -0.269607894039E+03    0.12817E-02   -0.26013E-02  2048   0.291E+00    0.239E-01
DAV:   5    -0.269607735375E+03    0.15866E-03   -0.76968E-03  2128   0.145E+00    0.159E-01
DAV:   6    -0.269607589578E+03    0.14580E-03   -0.73852E-04  2128   0.314E-01    0.838E-02
DAV:   7    -0.269607594909E+03   -0.53309E-05   -0.17504E-04  2000   0.960E-02    0.300E-02
DAV:   8    -0.269607600677E+03   -0.57689E-05   -0.23760E-05  1160   0.504E-02    0.965E-03
DAV:   9    -0.269607600171E+03    0.50605E-06   -0.34803E-06   984   0.226E-02
   1 F= -.26960760E+03 E0= -.26960760E+03  d E =-.274544E-16

CsTlCl4, as DFT relaxed it:
P212121; a 6.286, b 7.184, c 16.886, α 90.0, β 90.0, γ 90.0
Cs 4a 0.069 0.533 0.369
Tl 4a 0.575 0.977 0.366
Cl 4a 0.579 0.706 0.046
Cl 4a 0.071 0.812 0.554
Cl 4a 0.075 0.113 0.737
Cl 4a 0.042 0.533 0.159
Cs has 11 Cl at 3.53–4.05 Å; Tl has 4 Cl at 2.42–2.48 Å.

The relaxation of CsTlCl4 on the coarser k-mesh, printed by the script:
step   energy/eV  volume/Å³  force/(eV/Å)  pressure/GPa  cycles
   1  -441.66517    819.005        0.0947        -0.525       8
   2  -441.72684     802.73        0.0944        -0.372       9
   3  -441.80523    782.806        0.0733        -0.212      11
   4  -441.83274    762.557        0.0351         0.037      11

VASP's OSZICAR for CsTlCl4, on the final 4×3×2 k-mesh:
       N       E                     dE             d eps       ncg     rms          rms(c)
DAV:   1    -0.441860450691E+03   -0.44186E+03   -0.44950E+00  4520   0.119E+01    0.371E+00
DAV:   2    -0.441858484104E+03    0.19666E-02   -0.30679E-01  5704   0.319E+00    0.282E+00
DAV:   3    -0.441859585542E+03   -0.11014E-02   -0.26059E-02  5352   0.781E-01    0.141E+00
DAV:   4    -0.441860840862E+03   -0.12553E-02   -0.55803E-03  4936   0.332E-01    0.156E-01
DAV:   5    -0.441860878953E+03   -0.38090E-04   -0.41882E-04  5176   0.107E-01    0.691E-02
DAV:   6    -0.441860906278E+03   -0.27325E-04   -0.17548E-04  5072   0.476E-02    0.195E-02
DAV:   7    -0.441860899844E+03    0.64339E-05   -0.29285E-05  3384   0.276E-02
   1 F= -.44186090E+03 E0= -.44186090E+03  d E =-.313351E-68

Cs2TlCl5, as DFT relaxed it:
Pnma; a 9.218, b 7.455, c 14.912, α 90.0, β 90.0, γ 90.0
Cs 4c 0.968 0.250 0.797
Cs 4c 0.824 0.750 0.579
Tl 4c 0.810 0.750 0.929
Cl 4a 0.000 0.000 0.000
Cl 8d 0.653 0.491 0.875
Cl 4c 0.698 0.750 0.086
Cl 4c 0.978 0.750 0.797
Cs has 10 or 11 Cl at 3.51–4.23 Å; Tl has 6 Cl at 2.51–2.76 Å.

The relaxation of Cs2TlCl5 on the coarser k-mesh, printed by the script:
step   energy/eV  volume/Å³  force/(eV/Å)  pressure/GPa  cycles
   1  -590.21177   1058.281        0.0346         -0.45       9
   2  -590.25991   1037.255        0.0366        -0.115      10
   3  -590.27063   1024.666        0.0072         0.094       9

VASP's OSZICAR for Cs2TlCl5, on the final 3×3×2 k-mesh:
       N       E                     dE             d eps       ncg     rms          rms(c)
DAV:   1    -0.590308595149E+03   -0.59031E+03   -0.62252E+00  3856   0.105E+01    0.462E+00
DAV:   2    -0.590306241366E+03    0.23538E-02   -0.38676E-01  4512   0.285E+00    0.353E+00
DAV:   3    -0.590305296525E+03    0.94484E-03   -0.41891E-02  4264   0.772E-01    0.181E+00
DAV:   4    -0.590307443940E+03   -0.21474E-02   -0.13440E-02  4616   0.390E-01    0.245E-01
DAV:   5    -0.590307348221E+03    0.95719E-04   -0.85608E-04  4312   0.118E-01    0.129E-01
DAV:   6    -0.590307385749E+03   -0.37528E-04   -0.75360E-04  4592   0.782E-02    0.290E-02
DAV:   7    -0.590307371175E+03    0.14575E-04   -0.68348E-05  3528   0.329E-02    0.169E-02
DAV:   8    -0.590307372738E+03   -0.15635E-05   -0.43653E-05  3000   0.171E-02
   1 F= -.59030737E+03 E0= -.59030737E+03  d E =-.232017E-50
